# Powder patterns and thermal motion: RbXeF3, polymorph S5

DFT here is VASP in r²SCAN+rVV10. “The potential” is a learned interatomic potential.

The nominal charges in RbXeF3 are Rb +1, Xe +2 and F -1.

Conventional cell of polymorph S5 in DFT, without thermal expansion
| Space group | a (Å) | b | c | α (°) | β | γ |
| --- | --- | --- | --- | --- | --- | --- |
| P2_1/c | 13.363 | 3.939 | 8.115 | 90.0 | 90.5 | 90.0 |

Its highest X-ray peaks from 2θ = 3.1° to 70°, simulated for a wavelength of 1.5406 Å and lines 0.12° wide, each given by the reflection that adds the most at its top, and how far the learned potential's own cell would shift that
| h k l | d (Å) | 2θ (°) | Peak's height (highest = 100) | Shift in 2θ (°) |
| --- | --- | --- | --- | --- |
| 2 0 −2 | 3.481 | 25.57 | 93 | −0.08 |
| 2 0 2 | 3.455 | 25.77 | 68 | 0.14 |
| 1 1 1 | 3.422 | 26.02 | 86 | 0.03 |
| 4 0 0 | 3.341 | 26.66 | 100 | −0.54 |
| 2 1 −1 | 3.135 | 28.45 | 72 | −0.15 |
| 3 1 −1 | 2.777 | 32.20 | 85 | −0.30 |

Mean square displacements in S5 at 300 K, in the learned potential (Å²)
| F | Rb | Xe |
| --- | --- | --- |
| 0.0376 | 0.0253 | 0.0276 |

Limits and warnings
Texture, absorption, anomalous scattering and diffuse scattering are left out.
No thermal expansion could be calculated for S5, so its cell is the static one, and a warm sample's lines would shift.
As relaxed in the potential, S5 has only the symmetry P-1 within the tolerance used, so tensors' entries that DFT's P2_1/c forbids, and small differences between its equal sites, shouldn't be trusted.
With the force constants interpolated between the supercell's own wave vectors, S5 has imaginary modes down to 0.15i THz, which are left out of any sum that meets them. At q = (1/2, 0, 0) in the conventional cell's reciprocal axes, interpolation gives 0.15i THz, and a supercell that holds that wave vector gives 0.16i THz. So the potential has a weak instability there, and values that hang on the lowest modes are unsure.
In S5 52% of the rms force at 600 K isn't harmonic, so its values at that temperature and above are rough.
No separate long-range electric term is added to the phonons, so the splitting of longitudinal from transverse optical modes is missing at Γ and rough near it.
